# Optical properties: Ge2Bi3Sb3F32, polymorph S6

The nominal charges in Ge2Bi3Sb3F32 are Ge +4, Bi +3, Sb +5 and F -1.

Optical properties of Ge2Bi3Sb3F32 in polymorph S6
Structure: S6 (P1), 40 atoms
Method: independent electrons in r²SCAN+rVV10, shifted by 0.99 eV to HSE06's gap
Left out: excitons, local fields (not in the ±; a field response has them), transitions that need a phonon, spin–orbit coupling in the spectrum, bands over 30 eV up


VASP, static dielectric tensor before the shift
     E(ev)        X           Y           Z          XY          YZ          ZX
    0.000000    2.352393    2.382526    2.352369    0.024070   -0.015097   -0.006406

VASP, HSE06's levels at the band edges (eV)
 k-point     1 :       0.0000    0.0000    0.0000
  band No.  band energies     occupation
    173      -3.2109      2.00000
    174      -2.8120      2.00000
    175       3.7501      0.00000
    176       4.0045      0.00000
 k-point     5 :       0.0000    0.0000    0.5000
  band No.  band energies     occupation
    173      -3.2176      2.00000
    174      -2.8228      2.00000
    175       3.4866      0.00000
    176       4.1014      0.00000

Direct transitions in r²SCAN+rVV10, with oscillator strengths f along x, y, z
lowest: 5.319 eV at (0, 0, 0.333), (F p 73% and Bi s 22%) → (F p 38%, Sb s 32% and Bi p 16%), f = 0.0129, 0.0278, 0.0474
lowest with f ≥ 0.05: 5.332 eV at (-0.333, 0, 0.333), (F p 76% and Bi s 19%) → (F p 37%, Sb s 30% and Bi p 21%), f = 0.0537, 0.0152, 0.0055

First and highest prominent peaks of the mean ε₂ below 16 eV
8.74 eV: 2.37, F p → Bi p 40% and F p → F p 26%
10.76 eV: 1.98, F p → Bi p 34% and F p → F p 28%
14.10 eV: 1.38, F p → Sb p 32% and F p → F p 30%

Highest prominent peak of the loss function below 25 eV
11.3 eV: 0.48
at the end of that range it is higher, 0.93, so that peak isn't the main loss
the last 2 eV aren't reliable (no local fields, and the bands are running out)

Colour of daylight after 10 µm (CIELAB)
after the shift: L* 100, a* 0, b* 0
with no shift: L* 100, a* 0, b* 0

Values (± is the change between k-meshes, and at least the last digit)
Gap in r²SCAN+rVV10 (eV): 5.31
Gap in HSE06 (eV): 6.30 ± 0.05
Least direct gap after the shift (eV): 6.31 ± 0.05
Gap in HSE06 with r²SCAN's spin–orbit change (eV): 5.85 ± 0.05
Mean electronic permittivity after the shift: 2.25 ± 0.01
Most that the missing bands could add to it, by the sum rule: 0.52
Mean permittivity with no shift: 2.36
Mean index at 589 nm: 1.515 ± 0.002
Birefringence at 589 nm without local fields: 0.019 ± 0.001
Abbe number: 47 ± 1
Energy at which absorption first reaches 1 per µm (eV): 6.34 ± 0.05
Absorption 0.5 eV above the least direct gap (1/µm): 9.4 ± 0.9
Exciton's radius in the hydrogen model (Å): 0.6 (under the model's least radius, 8; binding: no value)



Wall time and hardware
Rough PBE steps, only to start the orbitals (for the spectrum), in VASP at 600 eV, 40 atoms of S6 (P1), 14 k-points, 210 bands: 146 s on 60 CPU cores (Intel(R) Xeon(R) Processor)
r²SCAN+rVV10, self-consistent (for the spectrum), in VASP at 600 eV, 40 atoms of S6 (P1), 14 k-points, 210 bands: 290 s on 60 CPU cores (Intel(R) Xeon(R) Processor)
r²SCAN+rVV10, dielectric function at the held density (for the spectrum), in VASP at 600 eV, 40 atoms of S6 (P1), 8 k-points, 348 bands: 188 s on 60 CPU cores (Intel(R) Xeon(R) Processor)
r²SCAN+rVV10, dielectric function at the held density (for the spectrum), in VASP at 600 eV, 40 atoms of S6 (P1), 14 k-points, 360 bands: 226 s on 60 CPU cores (Intel(R) Xeon(R) Processor)
r²SCAN+rVV10, dipoles at single k-points at the held density (for the spectrum), in VASP at 600 eV, 40 atoms of S6 (P1), 3 k-points, 240 bands: 103 s on 60 CPU cores (Intel(R) Xeon(R) Processor)
Rough PBE steps, only to start the orbitals (for HSE06's gap), in VASP at 500 eV, 40 atoms of S6 (P1), 8 k-points, 210 bands: 86 s on 60 CPU cores (AMD EPYC)
r²SCAN, self-consistent (for HSE06's gap), in VASP at 500 eV, 40 atoms of S6 (P1), 8 k-points, 210 bands: 117 s on 60 CPU cores (AMD EPYC)
r²SCAN, continued with the band edges' points (for HSE06's gap), in VASP at 500 eV, 40 atoms of S6 (P1), 10 k-points, 210 bands: 128 s on 60 CPU cores (AMD EPYC)
HSE06, self-consistent from converged r²SCAN orbitals (for HSE06's gap), in VASP at 500 eV, 40 atoms of S6 (P1), 10 k-points, 192 bands: 1788 s on 60 CPU cores (AMD EPYC)
Rough PBE steps, only to start the orbitals (for the error bar of HSE06's gap), in VASP at 500 eV, 40 atoms of S6 (P1), 2 k-points, 210 bands: 13 s on 60 CPU cores (AMD EPYC)
r²SCAN, self-consistent (for the error bar of HSE06's gap), in VASP at 500 eV, 40 atoms of S6 (P1), 2 k-points, 210 bands: 17 s on 60 CPU cores (AMD EPYC)
r²SCAN, continued with the band edges' points (for the error bar of HSE06's gap), in VASP at 500 eV, 40 atoms of S6 (P1), 4 k-points, 210 bands: 34 s on 60 CPU cores (AMD EPYC)
HSE06, self-consistent from converged r²SCAN orbitals (for the error bar of HSE06's gap), in VASP at 500 eV, 40 atoms of S6 (P1), 4 k-points, 195 bands: 121 s on 60 CPU cores (AMD EPYC)
Rough PBE steps, only to start the orbitals (for the spin–orbit change), in VASP at 500 eV, 40 atoms of S6 (P1), 8 k-points, 210 bands: 54 s on 60 CPU cores (Intel(R) Xeon(R) Processor)
r²SCAN, self-consistent (for the spin–orbit change), in VASP at 500 eV, 40 atoms of S6 (P1), 8 k-points, 210 bands: 60 s on 60 CPU cores (Intel(R) Xeon(R) Processor)
r²SCAN, continued with the band edges' points (for the spin–orbit change), in VASP at 500 eV, 40 atoms of S6 (P1), 10 k-points, 210 bands: 64 s on 60 CPU cores (Intel(R) Xeon(R) Processor)
Rough PBE steps, only to start the orbitals of spinors (for the spin–orbit change), in VASP at 500 eV, 40 atoms of S6 (P1), 8 k-points, 420 bands: 289 s on 60 CPU cores (Intel(R) Xeon(R) Processor)
r²SCAN with spin–orbit coupling, self-consistent (for the spin–orbit change), in VASP at 500 eV, 40 atoms of S6 (P1), 8 k-points, 420 bands: 598 s on 60 CPU cores (Intel(R) Xeon(R) Processor)
r²SCAN with spin–orbit coupling, continued with the band edges' points (for the spin–orbit change), in VASP at 500 eV, 40 atoms of S6 (P1), 10 k-points, 420 bands: 577 s on 60 CPU cores (Intel(R) Xeon(R) Processor)

Further known sources of error: the limited number of empty bands.
